# More states and competing phases in DFT: Sn4B6Pb5O18

DFT here is VASP in r²SCAN+rVV10.

S2, as DFT relaxed it:
R3; a 8.736, b 8.736, c 24.804, α 90.0, β 90.0, γ 120.0
Sn 9b 0.334 0.007 0.220
Sn 3a 0.333 0.667 0.113
B 3a 0.667 0.333 0.266
B 9b 0.331 0.992 0.064
B 3a 0.000 0.000 0.270
B 3a 0.333 0.667 0.260
Pb 3a 0.667 0.333 0.114
Pb 9b 0.341 0.335 0.000
Pb 3a 0.000 0.000 0.114
O 9b 0.739 0.566 0.062
O 9b 0.150 0.912 0.062
O 9b 0.266 0.779 0.262
O 9b 0.847 0.406 0.267
O 9b 0.479 0.588 0.066
O 9b 0.179 0.060 0.271
Sn has 3 O at 2.06–2.08 Å; B has 3 O at 1.37–1.38 Å; Pb has 3 or 6 O at 2.23–2.64 Å.

The relaxation of S2 on the coarser k-mesh, printed by the script:
step   energy/eV  volume/Å³  force/(eV/Å)  pressure/GPa  cycles
   1  -586.41284    543.886        0.4383         0.805      11
   2  -586.40524    554.739        0.4369         0.126      14
   3  -586.44031    548.692        0.0238        -0.082      13
   4  -586.44135    546.459        0.0237          0.11      12

VASP's OSZICAR for S2, on the final 3×4×3 k-mesh:
       N       E                     dE             d eps       ncg     rms          rms(c)
DAV:   1    -0.586389743956E+03   -0.58639E+03   -0.64780E+00 11848   0.320E+01    0.257E+00
DAV:   2    -0.586420114834E+03   -0.30371E-01   -0.75856E-01 12920   0.101E+01    0.128E+00
DAV:   3    -0.586436752235E+03   -0.16637E-01   -0.16698E-01 12888   0.537E+00    0.535E-01
DAV:   4    -0.586441524779E+03   -0.47725E-02   -0.34981E-02 12920   0.181E+00    0.495E-01
DAV:   5    -0.586443001776E+03   -0.14770E-02   -0.74766E-03 12920   0.706E-01    0.226E-01
DAV:   6    -0.586442664932E+03    0.33684E-03   -0.33359E-03 12512   0.944E-01    0.375E-02
DAV:   7    -0.586442645832E+03    0.19100E-04   -0.67990E-04 12048   0.263E-01    0.205E-02
DAV:   8    -0.586442574313E+03    0.71520E-04   -0.16217E-04  9128   0.105E-01    0.164E-02
DAV:   9    -0.586442519680E+03    0.54632E-04   -0.47777E-05  6688   0.103E-01    0.876E-03
DAV:  10    -0.586442510604E+03    0.90765E-05   -0.16866E-05  5648   0.602E-02
   1 F= -.58644251E+03 E0= -.58644251E+03  d E =-.663636-144

S3, as DFT relaxed it:
P1; a 5.034, b 9.673, c 12.011, α 104.7, β 90.1, γ 105.1
Sn 0.544 0.000 0.344
Sn 0.204 0.337 0.670
Sn 0.205 0.339 0.000
Sn 0.871 0.668 0.011
B 0.395 0.689 0.495
B 0.692 0.318 0.515
B 0.055 0.026 0.829
B 0.362 0.646 0.851
B 0.709 0.352 0.159
B 0.031 0.980 0.185
Pb 0.541 0.014 0.665
Pb 0.543 0.003 0.004
Pb 0.206 0.338 0.334
Pb 0.884 0.678 0.333
Pb 0.880 0.677 0.675
O 0.307 0.779 0.587
O 0.749 0.219 0.421
O 0.863 0.940 0.741
O 0.321 0.013 0.826
O 0.767 0.994 0.199
O 0.239 0.061 0.269
O 0.981 0.121 0.923
O 0.413 0.553 0.750
O 0.975 0.340 0.145
O 0.499 0.266 0.076
O 0.431 0.338 0.525
O 0.899 0.403 0.598
O 0.651 0.440 0.259
O 0.086 0.890 0.084
O 0.666 0.684 0.494
O 0.211 0.600 0.403
O 0.100 0.660 0.868
O 0.579 0.733 0.929
Sn has 3 O at 2.06–2.09 Å; B has 3 O at 1.37–1.38 Å; Pb has 3 or 6 O at 2.22–2.64 Å.

The relaxation of S3 on the coarser k-mesh, printed by the script:
step   energy/eV  volume/Å³  force/(eV/Å)  pressure/GPa  cycles
   1  -586.44231    543.946        0.4326         0.799      11
   2  -586.43387    554.876        0.4282         0.245      14
   3  -586.46902    547.092        0.0347        -0.005      14
   4  -586.46917    544.688        0.0742         0.091      12
   5  -586.47234    544.834        0.0239         0.126      14

VASP's OSZICAR for S3, on the final 5×3×2 k-mesh:
       N       E                     dE             d eps       ncg     rms          rms(c)
DAV:   1    -0.586378082517E+03   -0.58638E+03   -0.64189E+00 10008   0.308E+01    0.266E+00
DAV:   2    -0.586401334496E+03   -0.23252E-01   -0.77470E-01 10880   0.101E+01    0.135E+00
DAV:   3    -0.586419228573E+03   -0.17894E-01   -0.18208E-01 10880   0.537E+00    0.584E-01
DAV:   4    -0.586423637529E+03   -0.44090E-02   -0.36267E-02 10880   0.191E+00    0.543E-01
DAV:   5    -0.586425293158E+03   -0.16556E-02   -0.81322E-03 10880   0.736E-01    0.241E-01
DAV:   6    -0.586424690830E+03    0.60233E-03   -0.41160E-03 10504   0.106E+00    0.357E-02
DAV:   7    -0.586424673336E+03    0.17493E-04   -0.83602E-04 10568   0.308E-01    0.258E-02
DAV:   8    -0.586424606133E+03    0.67203E-04   -0.14430E-04  7176   0.121E-01    0.156E-02
DAV:   9    -0.586424528573E+03    0.77560E-04   -0.57872E-05  5840   0.110E-01    0.109E-02
DAV:  10    -0.586424525583E+03    0.29900E-05   -0.16434E-05  4712   0.820E-02
   1 F= -.58642453E+03 E0= -.58642453E+03  d E =-.661326E-91

S4, as DFT relaxed it:
P-1; a 5.026, b 9.682, c 12.037, α 104.9, β 90.1, γ 104.9
Sn 2i 0.512 0.502 0.163
Sn 2i 0.837 0.166 0.509
B 2i 0.677 0.813 0.007
B 2i 0.985 0.481 0.679
B 2i 0.679 0.854 0.652
Pb 1h 0.500 0.500 0.500
Pb 2i 0.823 0.174 0.833
Pb 2i 0.829 0.166 0.174
O 2i 0.497 0.715 0.918
O 2i 0.859 0.560 0.764
O 2i 0.267 0.501 0.690
O 2i 0.835 0.386 0.581
O 2i 0.818 0.937 0.756
O 2i 0.594 0.151 0.367
O 2i 0.194 0.234 0.428
O 2i 0.045 0.176 0.994
O 2i 0.421 0.098 0.904
Sn has 3 O at 2.06–2.09 Å; B has 3 O at 1.37–1.38 Å; Pb has 3 or 6 O at 2.22–2.63 Å.

The relaxation of S4 on the coarser k-mesh, printed by the script:
step   energy/eV  volume/Å³  force/(eV/Å)  pressure/GPa  cycles
   1  -586.43646     544.43         0.445         0.803      11
   2  -586.42597    554.725        0.4347         0.387      15
   3  -586.46578    545.746        0.0551         -0.01      14
   4  -586.46601    544.714         0.079         0.024      12
   5  -586.46992    545.654        0.0161         0.056      13

VASP's OSZICAR for S4, on the final 5×3×2 k-mesh:
       N       E                     dE             d eps       ncg     rms          rms(c)
DAV:   1    -0.586374063949E+03   -0.58637E+03   -0.64534E+00  9976   0.309E+01    0.267E+00
DAV:   2    -0.586398837926E+03   -0.24774E-01   -0.79222E-01 10880   0.100E+01    0.135E+00
DAV:   3    -0.586416854210E+03   -0.18016E-01   -0.18902E-01 10862   0.537E+00    0.592E-01
DAV:   4    -0.586421214031E+03   -0.43598E-02   -0.37028E-02 10872   0.195E+00    0.553E-01
DAV:   5    -0.586422915364E+03   -0.17013E-02   -0.82122E-03 10862   0.761E-01    0.254E-01
DAV:   6    -0.586422282622E+03    0.63274E-03   -0.42797E-03 10776   0.104E+00    0.370E-02
DAV:   7    -0.586422249012E+03    0.33610E-04   -0.89690E-04 10438   0.284E-01    0.275E-02
DAV:   8    -0.586422179394E+03    0.69618E-04   -0.15623E-04  7848   0.118E-01    0.170E-02
DAV:   9    -0.586422101604E+03    0.77791E-04   -0.51323E-05  5702   0.113E-01    0.121E-02
DAV:  10    -0.586422099735E+03    0.18687E-05   -0.15468E-05  4712   0.781E-02
   1 F= -.58642210E+03 E0= -.58642210E+03  d E =-.103581-115

S6, as DFT relaxed it:
P-1; a 5.042, b 8.270, c 13.349, α 89.9, β 79.2, γ 89.9
Sn 2i 0.948 0.830 0.113
Sn 2i 0.723 0.161 0.557
B 2i 0.957 0.296 0.109
B 2i 0.606 0.307 0.778
B 2i 0.727 0.696 0.553
Pb 2i 0.167 0.509 0.667
Pb 2i 0.604 0.854 0.776
Pb 1e 0.500 0.500 0.000
O 2i 0.881 0.302 0.014
O 2i 0.397 0.312 0.861
O 2i 0.868 0.318 0.793
O 2i 0.550 0.298 0.682
O 2i 0.781 0.685 0.650
O 2i 0.538 0.302 0.460
O 2i 0.066 0.306 0.530
O 2i 0.774 0.706 0.887
O 2i 0.235 0.700 0.804
Sn has 3 O at 2.07–2.08 Å; B has 3 O at 1.37–1.39 Å; Pb has 3 or 6 O at 2.21–2.63 Å.

The relaxation of S6 on the coarser k-mesh, printed by the script:
step   energy/eV  volume/Å³  force/(eV/Å)  pressure/GPa  cycles
   1  -586.37572    543.715        0.4451         0.813      11
   2   -586.3717        554        0.4293         0.203      16
   3  -586.40374    548.383        0.0245        -0.045      12
   4  -586.40587    546.683         0.025         0.062      12

VASP's OSZICAR for S6, on the final 5×3×2 k-mesh:
       N       E                     dE             d eps       ncg     rms          rms(c)
DAV:   1    -0.586361805189E+03   -0.58636E+03   -0.63947E+00  9990   0.305E+01    0.265E+00
DAV:   2    -0.586385844808E+03   -0.24040E-01   -0.77810E-01 10880   0.990E+00    0.136E+00
DAV:   3    -0.586403772988E+03   -0.17928E-01   -0.18796E-01 10798   0.520E+00    0.590E-01
DAV:   4    -0.586407869196E+03   -0.40962E-02   -0.35774E-02 10880   0.193E+00    0.545E-01
DAV:   5    -0.586409636538E+03   -0.17673E-02   -0.83250E-03 10878   0.759E-01    0.243E-01
DAV:   6    -0.586408908959E+03    0.72758E-03   -0.46579E-03 10712   0.109E+00    0.371E-02
DAV:   7    -0.586408916278E+03   -0.73196E-05   -0.90631E-04 10550   0.311E-01    0.275E-02
DAV:   8    -0.586408840563E+03    0.75715E-04   -0.15993E-04  7472   0.116E-01    0.170E-02
DAV:   9    -0.586408761624E+03    0.78939E-04   -0.57302E-05  5830   0.113E-01    0.119E-02
DAV:  10    -0.586408760289E+03    0.13354E-05   -0.17000E-05  4736   0.773E-02
   1 F= -.58640876E+03 E0= -.58640876E+03  d E =-.501597E-19

S8, as DFT relaxed it:
P1; a 5.029, b 8.505, c 13.166, α 107.7, β 100.2, γ 90.7
Sn 0.636 0.399 0.070
Sn 0.807 0.087 0.446
Sn 0.310 0.766 0.405
Sn 0.997 0.079 0.729
B 0.728 0.998 0.194
B 0.789 0.528 0.319
B 0.349 0.317 0.524
B 0.444 0.861 0.656
B 0.038 0.662 0.861
B 0.090 0.191 0.989
Pb 0.251 0.271 0.270
Pb 0.512 0.410 0.780
Pb 0.902 0.582 0.589
Pb 0.178 0.772 0.115
Pb 0.562 0.909 0.918
O 0.548 0.907 0.103
O 0.815 0.402 0.226
O 0.140 0.232 0.443
O 0.612 0.303 0.508
O 0.288 0.272 0.078
O 0.823 0.187 0.001
O 0.298 0.424 0.619
O 0.495 0.765 0.558
O 0.833 0.593 0.773
O 0.301 0.620 0.865
O 0.016 0.585 0.399
O 0.538 0.582 0.328
O 0.983 0.785 0.950
O 0.163 0.117 0.891
O 0.635 0.074 0.288
O 0.998 0.011 0.190
O 0.648 0.957 0.736
O 0.186 0.859 0.680
Sn has 3 O at 2.06–2.10 Å; B has 3 O at 1.36–1.39 Å; Pb has 3 or 6 O at 2.20–2.82 Å.

The relaxation of S8 on the coarser k-mesh, printed by the script:
step   energy/eV  volume/Å³  force/(eV/Å)  pressure/GPa  cycles
   1  -586.46549    527.109        0.4688         0.865      11
   2   -586.4497     516.71        0.4755         1.323      12
   3  -586.50949    526.968        0.0603         0.187      13
   4  -586.50357    530.083        0.0752        -0.271      14
   5  -586.50979    529.451        0.0184        -0.227      13
   6  -586.51152    527.882        0.0406        -0.137      12
   7    -586.513    526.606        0.0292        -0.065      12

VASP's OSZICAR for S8, on the final 5×3×2 k-mesh:
       N       E                     dE             d eps       ncg     rms          rms(c)
DAV:   1    -0.586456686370E+03   -0.58646E+03   -0.64685E+00  9896   0.301E+01    0.263E+00
DAV:   2    -0.586482549813E+03   -0.25863E-01   -0.78256E-01 10880   0.966E+00    0.138E+00
DAV:   3    -0.586500764310E+03   -0.18214E-01   -0.18766E-01 10880   0.507E+00    0.584E-01
DAV:   4    -0.586504403230E+03   -0.36389E-02   -0.34340E-02 10880   0.193E+00    0.544E-01
DAV:   5    -0.586505891945E+03   -0.14887E-02   -0.74916E-03 10880   0.713E-01    0.256E-01
DAV:   6    -0.586505164331E+03    0.72761E-03   -0.45198E-03 10488   0.103E+00    0.372E-02
DAV:   7    -0.586505163515E+03    0.81537E-06   -0.83410E-04 10584   0.319E-01    0.262E-02
DAV:   8    -0.586505091396E+03    0.72119E-04   -0.12663E-04  7280   0.116E-01    0.161E-02
DAV:   9    -0.586505012351E+03    0.79045E-04   -0.48218E-05  5744   0.106E-01    0.107E-02
DAV:  10    -0.586505007502E+03    0.48489E-05   -0.13175E-05  4616   0.779E-02
   1 F= -.58650501E+03 E0= -.58650501E+03  d E =-.289029E-42

S9, as DFT relaxed it:
P-1; a 8.715, b 8.736, c 9.639, α 63.1, β 89.8, γ 60.1
Sn 2i 0.559 0.562 0.657
Sn 2i 0.108 0.118 0.337
B 2i 0.066 0.536 0.187
B 2i 0.394 0.862 0.213
B 2i 0.270 0.788 0.806
Pb 2i 0.347 0.325 0.000
Pb 2i 0.216 0.231 0.655
Pb 1a 0.000 0.000 0.000
O 2i 0.173 0.609 0.193
O 2i 0.884 0.646 0.180
O 2i 0.143 0.354 0.187
O 2i 0.494 0.946 0.201
O 2i 0.212 0.965 0.212
O 2i 0.473 0.680 0.215
O 2i 0.157 0.719 0.809
O 2i 0.449 0.676 0.805
O 2i 0.210 0.958 0.819
Sn has 3 O at 2.07–2.09 Å; B has 3 O at 1.37–1.38 Å; Pb has 3 or 6 O at 2.21–2.60 Å.

The relaxation of S9 on the coarser k-mesh, printed by the script:
step   energy/eV  volume/Å³  force/(eV/Å)  pressure/GPa  cycles
   1  -586.37333    543.471        0.4253         0.799      11
   2  -586.36917    552.906        0.4238         0.326      14
   3  -586.40171    546.474        0.0239         0.013      13
   4  -586.40093    543.821        0.0252         0.106      12

VASP's OSZICAR for S9, on the final 3×3×3 k-mesh:
       N       E                     dE             d eps       ncg     rms          rms(c)
DAV:   1    -0.586345241585E+03   -0.58635E+03   -0.66609E+00  8632   0.331E+01    0.262E+00
DAV:   2    -0.586379410785E+03   -0.34169E-01   -0.79673E-01  9464   0.107E+01    0.133E+00
DAV:   3    -0.586396305687E+03   -0.16895E-01   -0.17591E-01  9432   0.589E+00    0.547E-01
DAV:   4    -0.586401257063E+03   -0.49514E-02   -0.39428E-02  9464   0.190E+00    0.523E-01
DAV:   5    -0.586402740856E+03   -0.14838E-02   -0.76383E-03  9464   0.744E-01    0.263E-01
DAV:   6    -0.586402365016E+03    0.37584E-03   -0.36813E-03  9280   0.108E+00    0.382E-02
DAV:   7    -0.586402358435E+03    0.65813E-05   -0.74705E-04  9032   0.294E-01    0.276E-02
DAV:   8    -0.586402281364E+03    0.77071E-04   -0.15077E-04  6576   0.149E-01    0.163E-02
DAV:   9    -0.586402217193E+03    0.64170E-04   -0.53193E-05  5032   0.131E-01    0.133E-02
DAV:  10    -0.586402212588E+03    0.46054E-05   -0.15271E-05  4112   0.990E-02
   1 F= -.58640221E+03 E0= -.58640221E+03  d E =-.259449E-34

S12, as DFT relaxed it:
P1; a 8.522, b 8.684, c 8.707, α 60.7, β 79.9, γ 70.6
Sn 0.787 0.734 0.998
Sn 0.088 0.959 0.668
Sn 0.083 0.306 0.979
Sn 0.093 0.636 0.328
B 0.640 0.787 0.675
B 0.244 0.921 0.000
B 0.626 0.122 0.999
B 0.206 0.263 0.331
B 0.628 0.471 0.329
B 0.235 0.586 0.666
Pb 0.437 0.523 0.994
Pb 0.790 0.076 0.321
Pb 0.437 0.873 0.324
Pb 0.785 0.404 0.652
Pb 0.441 0.185 0.657
O 0.653 0.284 0.414
O 0.232 0.866 0.881
O 0.218 0.148 0.510
O 0.631 0.569 0.148
O 0.634 0.866 0.782
O 0.238 0.430 0.265
O 0.651 0.603 0.752
O 0.173 0.204 0.225
O 0.233 0.478 0.846
O 0.628 0.896 0.496
O 0.600 0.199 0.111
O 0.249 0.762 0.598
O 0.658 0.933 0.077
O 0.227 0.515 0.558
O 0.245 0.802 0.178
O 0.616 0.231 0.821
O 0.602 0.560 0.430
O 0.264 0.092 0.945
Sn has 3 O at 2.05–2.10 Å; B has 3 O at 1.36–1.39 Å; Pb has 3 or 6 O at 2.21–2.83 Å.

The relaxation of S12 on the coarser k-mesh, printed by the script:
step   energy/eV  volume/Å³  force/(eV/Å)  pressure/GPa  cycles
   1  -586.46202    530.282        0.4632         0.834      11
   2  -586.45011    520.979        0.4915         1.243      12
   3  -586.50091    530.023        0.0388         0.068      15

VASP's OSZICAR for S12, on the final 3×3×3 k-mesh:
       N       E                     dE             d eps       ncg     rms          rms(c)
DAV:   1    -0.586461079744E+03   -0.58646E+03   -0.65830E+00  8784   0.333E+01    0.262E+00
DAV:   2    -0.586483160609E+03   -0.22081E-01   -0.72795E-01  9464   0.110E+01    0.128E+00
DAV:   3    -0.586499083662E+03   -0.15923E-01   -0.16625E-01  9287   0.567E+00    0.556E-01
DAV:   4    -0.586504293171E+03   -0.52095E-02   -0.37377E-02  9464   0.182E+00    0.513E-01
DAV:   5    -0.586505801969E+03   -0.15088E-02   -0.75304E-03  9463   0.787E-01    0.229E-01
DAV:   6    -0.586505441280E+03    0.36069E-03   -0.33566E-03  9280   0.106E+00    0.353E-02
DAV:   7    -0.586505437459E+03    0.38211E-05   -0.70428E-04  8888   0.291E-01    0.264E-02
DAV:   8    -0.586505361020E+03    0.76439E-04   -0.15230E-04  6608   0.135E-01    0.168E-02
DAV:   9    -0.586505296951E+03    0.64069E-04   -0.50136E-05  4912   0.130E-01    0.119E-02
DAV:  10    -0.586505290286E+03    0.66654E-05   -0.17791E-05  4120   0.881E-02
   1 F= -.58650529E+03 E0= -.58650529E+03  d E =-.105842E-35

S13, as DFT relaxed it:
P-1; a 5.048, b 8.274, c 13.358, α 89.9, β 79.2, γ 89.8
Sn 2i 0.731 0.343 0.557
Sn 2i 0.615 0.668 0.779
B 2i 0.396 0.802 0.226
B 2i 0.710 0.798 0.555
B 2i 0.943 0.192 0.114
Pb 2i 0.832 0.998 0.340
Pb 2i 0.052 0.346 0.886
Pb 1d 0.500 0.000 0.000
O 2i 0.295 0.802 0.137
O 2i 0.776 0.199 0.681
O 2i 0.575 0.807 0.475
O 2i 0.986 0.799 0.538
O 2i 0.565 0.803 0.653
O 2i 0.099 0.192 0.019
O 2i 0.937 0.812 0.801
O 2i 0.334 0.811 0.873
O 2i 0.329 0.191 0.778
Sn has 3 O at 2.07–2.09 Å; B has 3 O at 1.37–1.38 Å; Pb has 3 or 6 O at 2.21–2.63 Å.

The relaxation of S13 on the coarser k-mesh, printed by the script:
step   energy/eV  volume/Å³  force/(eV/Å)  pressure/GPa  cycles
   1  -586.35079     543.31        0.4138         0.817      11
   2  -586.34596    554.234        0.3512         0.019      17
   3  -586.37768     548.06        0.0221        -0.018      12

VASP's OSZICAR for S13, on the final 5×3×2 k-mesh:
       N       E                     dE             d eps       ncg     rms          rms(c)
DAV:   1    -0.586328344311E+03   -0.58633E+03   -0.64240E+00  9968   0.307E+01    0.264E+00
DAV:   2    -0.586356621557E+03   -0.28277E-01   -0.77918E-01 10880   0.975E+00    0.136E+00
DAV:   3    -0.586374931828E+03   -0.18310E-01   -0.18595E-01 10880   0.535E+00    0.572E-01
DAV:   4    -0.586379175946E+03   -0.42441E-02   -0.37420E-02 10880   0.193E+00    0.540E-01
DAV:   5    -0.586380756618E+03   -0.15807E-02   -0.77211E-03 10880   0.727E-01    0.263E-01
DAV:   6    -0.586380146041E+03    0.61058E-03   -0.43948E-03 10624   0.106E+00    0.360E-02
DAV:   7    -0.586380151008E+03   -0.49674E-05   -0.85256E-04 10592   0.298E-01    0.246E-02
DAV:   8    -0.586380069174E+03    0.81834E-04   -0.16938E-04  7808   0.120E-01    0.164E-02
DAV:   9    -0.586379998639E+03    0.70535E-04   -0.53091E-05  5768   0.110E-01    0.117E-02
DAV:  10    -0.586379995210E+03    0.34284E-05   -0.15723E-05  4736   0.758E-02
   1 F= -.58638000E+03 E0= -.58638000E+03  d E =-.217094-132

S17, as DFT relaxed it:
P1; a 5.061, b 9.906, c 11.137, α 78.9, β 77.0, γ 90.0
Sn 0.262 0.964 0.377
Sn 0.639 0.018 0.627
Sn 0.978 0.687 0.955
Sn 0.923 0.294 0.049
B 0.701 0.320 0.472
B 0.201 0.663 0.532
B 0.057 0.991 0.801
B 0.508 0.322 0.872
B 0.395 0.660 0.132
B 0.844 0.991 0.202
Pb 0.450 0.991 0.002
Pb 0.602 0.632 0.712
Pb 0.794 0.658 0.332
Pb 0.300 0.350 0.292
Pb 0.107 0.325 0.672
O 0.781 0.220 0.559
O 0.121 0.762 0.444
O 0.266 0.076 0.722
O 0.794 0.008 0.788
O 0.107 0.975 0.216
O 0.635 0.907 0.281
O 0.112 0.893 0.897
O 0.465 0.408 0.766
O 0.605 0.743 0.049
O 0.137 0.671 0.111
O 0.471 0.650 0.533
O 0.009 0.575 0.618
O 0.437 0.574 0.236
O 0.791 0.088 0.105
O 0.432 0.334 0.471
O 0.893 0.408 0.386
O 0.766 0.313 0.892
O 0.298 0.240 0.954
Sn has 3 O at 2.05–2.10 Å; B has 3 O at 1.37–1.38 Å; Pb has 3 or 6 O at 2.22–2.65 Å.

The relaxation of S17 on the coarser k-mesh, printed by the script:
step   energy/eV  volume/Å³  force/(eV/Å)  pressure/GPa  cycles
   1  -586.41267    537.858        0.4648         0.823      11
   2  -586.40156    527.136        0.4688         1.275      12
   3  -586.46345    535.291        0.1071         0.134      14
   4  -586.46571    536.843        0.0471         -0.16      13
   5  -586.47018    536.178         0.118        -0.279      13
   6   -586.4714    531.592        0.2161        -0.184      12
   7  -586.47428    531.867         0.043         0.036      13
   8  -586.47374    534.647        0.1528        -0.009      12
   9  -586.47539    534.545        0.0649        -0.098      13
  10  -586.47539    533.885        0.1084         -0.05      13
  11  -586.47611    532.798        0.0765        -0.036      13
  12  -586.47631    532.627        0.0528         0.011      14
  13  -586.47636    533.257        0.0098        -0.063      19

VASP's OSZICAR for S17, on the final 5×3×2 k-mesh:
       N       E                     dE             d eps       ncg     rms          rms(c)
DAV:   1    -0.586431006353E+03   -0.58643E+03   -0.64212E+00 10096   0.315E+01    0.269E+00
DAV:   2    -0.586453094694E+03   -0.22088E-01   -0.76355E-01 10880   0.103E+01    0.135E+00
DAV:   3    -0.586470343975E+03   -0.17249E-01   -0.18453E-01 10864   0.550E+00    0.590E-01
DAV:   4    -0.586474780476E+03   -0.44365E-02   -0.37221E-02 10880   0.192E+00    0.556E-01
DAV:   5    -0.586476472860E+03   -0.16924E-02   -0.79024E-03 10880   0.807E-01    0.255E-01
DAV:   6    -0.586475851714E+03    0.62115E-03   -0.41585E-03 10736   0.108E+00    0.363E-02
DAV:   7    -0.586475846295E+03    0.54191E-05   -0.90653E-04 10400   0.289E-01    0.293E-02
DAV:   8    -0.586475773091E+03    0.73204E-04   -0.16041E-04  7992   0.129E-01    0.181E-02
DAV:   9    -0.586475693615E+03    0.79476E-04   -0.54714E-05  5800   0.119E-01    0.135E-02
DAV:  10    -0.586475689925E+03    0.36907E-05   -0.16586E-05  4736   0.832E-02
   1 F= -.58647569E+03 E0= -.58647569E+03  d E =-.169857E-38

S29, as DFT relaxed it:
P1; a 5.003, b 8.419, c 13.278, α 95.9, β 100.2, γ 107.2
Sn 0.055 0.633 0.712
Sn 0.479 0.661 0.389
Sn 0.089 0.364 0.907
Sn 0.809 0.651 0.046
B 0.733 0.177 0.452
B 0.112 0.794 0.516
B 0.099 0.214 0.118
B 0.424 0.796 0.186
B 0.449 0.210 0.788
B 0.645 0.777 0.846
Pb 0.756 0.370 0.246
Pb 0.421 0.015 0.982
Pb 0.744 0.994 0.662
Pb 0.352 0.339 0.565
Pb 0.080 0.001 0.304
O 0.858 0.223 0.371
O 0.038 0.808 0.610
O 0.294 0.221 0.206
O 0.816 0.181 0.123
O 0.749 0.701 0.774
O 0.392 0.812 0.815
O 0.188 0.237 0.026
O 0.422 0.832 0.291
O 0.176 0.191 0.804
O 0.660 0.216 0.873
O 0.386 0.793 0.511
O 0.919 0.780 0.425
O 0.508 0.213 0.692
O 0.778 0.828 0.950
O 0.451 0.157 0.451
O 0.909 0.155 0.539
O 0.643 0.746 0.162
O 0.213 0.822 0.115
Sn has 3 O at 2.06–2.11 Å; B has 3 O at 1.36–1.39 Å; Pb has 3 to 6 O at 2.22–2.81 Å.

The relaxation of S29 on the coarser k-mesh, printed by the script:
step   energy/eV  volume/Å³  force/(eV/Å)  pressure/GPa  cycles
   1  -586.43918    519.117        0.4597         0.909      11
   2  -586.42583    509.144        0.4571         1.305      12
   3  -586.48244    518.735        0.0306         0.052      15

VASP's OSZICAR for S29, on the final 5×3×2 k-mesh:
       N       E                     dE             d eps       ncg     rms          rms(c)
DAV:   1    -0.586431058618E+03   -0.58643E+03   -0.64296E+00  9944   0.298E+01    0.267E+00
DAV:   2    -0.586453581204E+03   -0.22523E-01   -0.76514E-01 10880   0.966E+00    0.141E+00
DAV:   3    -0.586472210637E+03   -0.18629E-01   -0.18707E-01 10880   0.488E+00    0.602E-01
DAV:   4    -0.586475865187E+03   -0.36545E-02   -0.34070E-02 10872   0.196E+00    0.547E-01
DAV:   5    -0.586477266980E+03   -0.14018E-02   -0.76631E-03 10880   0.734E-01    0.230E-01
DAV:   6    -0.586476602910E+03    0.66407E-03   -0.39209E-03 10472   0.941E-01    0.438E-02
DAV:   7    -0.586476573848E+03    0.29061E-04   -0.77785E-04 10680   0.293E-01    0.236E-02
DAV:   8    -0.586476511534E+03    0.62314E-04   -0.12298E-04  7376   0.104E-01    0.155E-02
DAV:   9    -0.586476431063E+03    0.80471E-04   -0.47181E-05  5704   0.103E-01    0.947E-03
DAV:  10    -0.586476428468E+03    0.25951E-05   -0.13233E-05  4640   0.711E-02
   1 F= -.58647643E+03 E0= -.58647643E+03  d E =-.411188E-84

S30, as DFT relaxed it:
P-1; a 8.553, b 8.750, c 8.755, α 119.9, β 99.6, γ 100.7
Sn 2i 0.662 0.540 0.885
Sn 2i 0.357 0.784 0.795
B 2i 0.810 0.277 0.945
B 2i 0.808 0.593 0.602
B 2i 0.222 0.078 0.747
Pb 1a 0.000 0.000 0.000
Pb 2i 0.646 0.881 0.557
Pb 2i 0.998 0.317 0.646
O 2i 0.211 0.180 0.924
O 2i 0.185 0.539 0.974
O 2i 0.199 0.805 0.956
O 2i 0.197 0.524 0.578
O 2i 0.242 0.906 0.679
O 2i 0.204 0.142 0.633
O 2i 0.813 0.176 0.766
O 2i 0.814 0.532 0.720
O 2i 0.819 0.775 0.667
Sn has 3 O at 2.07–2.10 Å; B has 3 O at 1.37–1.38 Å; Pb has 3 or 6 O at 2.22–2.68 Å.

The relaxation of S30 on the coarser k-mesh, printed by the script:
step   energy/eV  volume/Å³  force/(eV/Å)  pressure/GPa  cycles
   1  -586.42958    530.888         0.472         0.812      12
   2  -586.42247    521.754        0.4859         1.216      11
   3  -586.46973    528.751        0.0419         0.151      13
   4  -586.46918     531.31        0.0334        -0.111      14

VASP's OSZICAR for S30, on the final 3×3×3 k-mesh:
       N       E                     dE             d eps       ncg     rms          rms(c)
DAV:   1    -0.586418208468E+03   -0.58642E+03   -0.66048E+00  8696   0.333E+01    0.257E+00
DAV:   2    -0.586451665761E+03   -0.33457E-01   -0.77266E-01  9464   0.104E+01    0.129E+00
DAV:   3    -0.586468320803E+03   -0.16655E-01   -0.17190E-01  9448   0.566E+00    0.535E-01
DAV:   4    -0.586473331201E+03   -0.50104E-02   -0.39208E-02  9464   0.186E+00    0.510E-01
DAV:   5    -0.586474683926E+03   -0.13527E-02   -0.72483E-03  9464   0.728E-01    0.264E-01
DAV:   6    -0.586474375893E+03    0.30803E-03   -0.33902E-03  9424   0.956E-01    0.424E-02
DAV:   7    -0.586474346270E+03    0.29623E-04   -0.71226E-04  8920   0.257E-01    0.224E-02
DAV:   8    -0.586474266586E+03    0.79684E-04   -0.15944E-04  6848   0.124E-01    0.168E-02
DAV:   9    -0.586474212840E+03    0.53746E-04   -0.45741E-05  4888   0.112E-01    0.907E-03
DAV:  10    -0.586474203726E+03    0.91143E-05   -0.14597E-05  4064   0.728E-02
   1 F= -.58647420E+03 E0= -.58647420E+03  d E =-.454814E-41

S129, as DFT relaxed it:
C2; a 18.784, b 4.902, c 12.329, α 90.0, β 105.4, γ 90.0
Sn 4c 0.830 0.285 0.315
Sn 4c 0.500 0.377 0.341
B 4c 0.673 0.269 0.162
B 4c 0.994 0.391 0.183
B 4c 0.848 0.771 0.479
Pb 4c 0.835 0.310 0.002
Pb 4c 0.832 0.287 0.654
Pb 2a 0.000 0.863 0.000
O 4c 0.718 0.393 0.257
O 4c 0.955 0.277 0.083
O 4c 0.807 0.943 0.398
O 4c 0.844 0.494 0.462
O 4c 0.998 0.670 0.194
O 4c 0.840 0.492 0.838
O 4c 0.886 0.863 0.584
O 4c 0.859 0.909 0.935
O 4c 0.969 0.230 0.729
Sn has 3 O at 2.04–2.11 Å; B has 3 O at 1.37–1.38 Å; Pb has 3 or 6 O at 2.22–2.63 Å.

The relaxation of S129 on the coarser k-mesh, printed by the script:
step   energy/eV  volume/Å³  force/(eV/Å)  pressure/GPa  cycles
   1  -586.01812    547.042        0.4604         0.818      11
   2   -586.0052     558.04        0.4402         0.304      17
   3  -586.05265    548.569        0.0518        -0.072      13
   4  -586.05448    546.845        0.0545         0.021      13
   5  -586.05592    547.194        0.0222        -0.027      16

VASP's OSZICAR for S129, on the final 5×3×2 k-mesh:
       N       E                     dE             d eps       ncg     rms          rms(c)
DAV:   1    -0.585953787334E+03   -0.58595E+03   -0.65683E+00  9944   0.306E+01    0.264E+00
DAV:   2    -0.585983761276E+03   -0.29974E-01   -0.79584E-01 10816   0.994E+00    0.137E+00
DAV:   3    -0.586001854219E+03   -0.18093E-01   -0.18941E-01 10800   0.539E+00    0.563E-01
DAV:   4    -0.586006166135E+03   -0.43119E-02   -0.37930E-02 10880   0.196E+00    0.537E-01
DAV:   5    -0.586007717238E+03   -0.15511E-02   -0.78162E-03 10880   0.726E-01    0.264E-01
DAV:   6    -0.586007116177E+03    0.60106E-03   -0.44613E-03 10696   0.107E+00    0.378E-02
DAV:   7    -0.586007138335E+03   -0.22158E-04   -0.85726E-04 10440   0.323E-01    0.263E-02
DAV:   8    -0.586007059740E+03    0.78595E-04   -0.15801E-04  7464   0.129E-01    0.163E-02
DAV:   9    -0.586006985676E+03    0.74064E-04   -0.55965E-05  5768   0.115E-01    0.102E-02
DAV:  10    -0.586006978975E+03    0.67008E-05   -0.17152E-05  4712   0.837E-02
   1 F= -.58600698E+03 E0= -.58600698E+03  d E =-.474074E-62

Further known sources of error: the mesh of k-points or wave vectors.
